# Thermal expansion and heat capacity: K2Ti3Al4SN8, polymorph F3 (part 2 of 2)

Calculated in a learned interatomic potential, except where DFT or a functional is named.

The nominal charges in K2Ti3Al4SN8 are K +1, Ti +4, Al +3, S -2 and N -3.

## Ordering F3-4

### Heat capacity and entropy

With x = hν/kT, a mode adds k·x²eˣ/(eˣ − 1)² to the heat capacity, k[x/(eˣ − 1) − ln(1 − e⁻ˣ)] to the entropy, and hν/2 + kT ln(1 − e⁻ˣ) to the free energy. These are averaged over the mesh, and given per atom. The mean square frequency is 202.78 THz², which corresponds to a Debye temperature of (h/k)·√(5⟨ν²⟩/3) = 882 K.

| T (K) | Free energy (meV) | Energy (meV) | Entropy (k) | Cv (k) | Cv (J/(g K)) |
| --- | --- | --- | --- | --- | --- |
| 0 | 77.86 | 77.86 | 0.0000 | 0.0000 | 0.0000 |
| 30 | 77.83 | 77.92 | 0.0342 | 0.0852 | 0.0269 |
| 40 | 77.79 | 78.03 | 0.0686 | 0.1605 | 0.0507 |
| 50 | 77.71 | 78.20 | 0.1138 | 0.2503 | 0.0791 |
| 75 | 77.32 | 79.01 | 0.2619 | 0.4993 | 0.1577 |
| 100 | 76.56 | 80.35 | 0.4398 | 0.7479 | 0.2362 |
| 125 | 75.41 | 82.22 | 0.6322 | 0.9826 | 0.3103 |
| 150 | 73.83 | 84.57 | 0.8309 | 1.2005 | 0.3792 |
| 200 | 69.39 | 90.59 | 1.2300 | 1.5796 | 0.4989 |
| 250 | 63.25 | 98.07 | 1.6162 | 1.8798 | 0.5937 |
| 300 | 55.50 | 106.69 | 1.9801 | 2.1090 | 0.6661 |
| 350 | 46.23 | 116.17 | 2.3189 | 2.2820 | 0.7208 |
| 400 | 35.55 | 126.29 | 2.6325 | 2.4129 | 0.7621 |
| 450 | 23.58 | 136.91 | 2.9228 | 2.5129 | 0.7937 |
| 500 | 10.40 | 147.92 | 3.1917 | 2.5903 | 0.8181 |
| 600 | −19.24 | 170.74 | 3.6744 | 2.6995 | 0.8526 |
| 700 | −52.76 | 194.33 | 4.0962 | 2.7704 | 0.8750 |
| 800 | −89.69 | 218.43 | 4.4695 | 2.8186 | 0.8903 |
| 900 | −129.67 | 242.87 | 4.8036 | 2.8528 | 0.9010 |
| 1000 | −172.39 | 267.57 | 5.1055 | 2.8778 | 0.9089 |

### Stiffness

The cell was strained by ±0.6% in each of the six Voigt directions, with shears as engineering strains, and its atoms were relaxed each time. x, y and z are the Cartesian axes in which the conventional cell's unit vectors are a = (−1.000, 0.000, 0.000), b = (0.000, −1.000, 0.001), c = (0.052, 0.040, 0.998). Stresses are in GPa, and positive in tension.

| Strain | xx | yy | zz | yz | xz | xy | Energy (meV/atom) | Largest shift (Å) |
| --- | --- | --- | --- | --- | --- | --- | --- | --- |
| +xx | 1.564 | 0.562 | 0.171 | −0.005 | 0.000 | 0.000 | 0.409 | 0.018 |
| −xx | −1.621 | −0.579 | −0.177 | 0.006 | 0.000 | 0.000 | 0.419 | 0.018 |
| +yy | 0.558 | 1.619 | 0.173 | −0.002 | 0.000 | 0.000 | 0.422 | 0.014 |
| −yy | −0.582 | −1.653 | −0.176 | 0.003 | 0.000 | 0.000 | 0.428 | 0.015 |
| +zz | 0.167 | 0.167 | 0.924 | −0.001 | 0.000 | 0.000 | 0.244 | 0.031 |
| −zz | −0.182 | −0.182 | −0.976 | 0.001 | 0.000 | 0.000 | 0.253 | 0.030 |
| +yz | −0.005 | −0.001 | −0.001 | 0.110 | 0.000 | 0.000 | 0.033 | 0.042 |
| −yz | 0.006 | 0.003 | 0.001 | −0.114 | 0.000 | 0.000 | 0.033 | 0.041 |
| +xz | 0.000 | −0.002 | −0.006 | 0.000 | 0.197 | −0.035 | 0.055 | 0.031 |
| −xz | 0.000 | −0.002 | −0.006 | 0.000 | −0.197 | 0.035 | 0.055 | 0.031 |
| +xy | −0.014 | −0.016 | −0.004 | 0.000 | −0.029 | 0.434 | 0.108 | 0.048 |
| −xy | −0.014 | −0.016 | −0.004 | 0.000 | 0.029 | −0.434 | 0.108 | 0.048 |

Each column of the stiffness is the difference between two such stresses over 0.012. So C₁₁ = (1.564 − (−1.621))/0.012 = 265.5 GPa. Making the matrix symmetric and giving it the relaxed structure's symmetry changes no entry by more than 0.6 GPa.

| C (GPa) | xx | yy | zz | yz | xz | xy |
| --- | --- | --- | --- | --- | --- | --- |
| xx | 265.5 | 95.1 | 29.0 | −0.9 | 0.0 | 0.0 |
| yy | 95.1 | 272.7 | 29.1 | −0.3 | 0.0 | 0.0 |
| zz | 29.0 | 29.1 | 158.3 | −0.2 | 0.0 | 0.0 |
| yz | −0.9 | −0.3 | −0.2 | 18.6 | 0.0 | 0.0 |
| xz | 0.0 | 0.0 | 0.0 | 0.0 | 32.8 | −5.3 |
| xy | 0.0 | 0.0 | 0.0 | 0.0 | −5.3 | 72.3 |

Its least eigenvalue is 18.6 GPa, so it resists every strain. Its inverse is the compliance S, and one over the sum of S's upper left nine entries is the static bulk modulus under even pressure, 99.1 GPa.

### Grüneisen parameters

The force constants were calculated again in each of the twelve strained cells. A mode with eigenvector e and angular frequency ω then has γᵢ = −⟨e|∂D/∂εᵢ|e⟩/(2ω²) = −∂ln ω/∂εᵢ, where D is the dynamical matrix, and its volume parameter is the mean of γ along x, y and z. The optical modes at Γ are these. Each tensor is given the relaxed structure's symmetry, since a supercell can have less. Modes within 0.005 THz share their mean. No separate long-range electric term is added to the phonons, so the splitting of longitudinal from transverse optical modes is missing at Γ and rough near it.

| Mode | THz | Mostly | γ xx | γ yy | γ zz | γ volume |
| --- | --- | --- | --- | --- | --- | --- |
| 4 | 0.64 | Ti 25% | −1.07 | −0.86 | −0.54 | −0.82 |
| 5 | 0.91 | Ti 34% | 4.87 | 3.01 | 8.41 | 5.43 |
| 6 | 1.41 | Ti 40% | 5.16 | 3.83 | 1.73 | 3.57 |
| 7 | 1.41 | Ti 35% | 5.16 | 3.83 | 1.73 | 3.57 |
| 8 | 1.46 | Ti 68% | 30.57 | 24.19 | 6.99 | 20.58 |
| 9 | 1.74 | Ti 84% | 48.99 | 47.35 | 10.66 | 35.66 |
| 10 | 1.79 | K 70% | 0.64 | −0.20 | 0.29 | 0.24 |
| 11 | 1.93 | K 40% | 2.08 | 3.09 | 4.00 | 3.06 |
| 12 | 1.94 | K 31% | 1.79 | 1.54 | 5.86 | 3.06 |
| 13 | 2.42 | K 65% | 0.76 | 1.35 | 1.04 | 1.05 |
| 14 | 2.67 | K 40% | −0.28 | 1.00 | 1.30 | 0.67 |
| 15 | 2.79 | K 44% | −0.87 | 1.15 | −1.19 | −0.30 |
| 16 | 3.05 | K 69% | 1.21 | 2.40 | 3.64 | 2.42 |
| 17 | 3.09 | Ti 44% | 0.14 | 2.34 | 1.15 | 1.21 |
| 18 | 3.15 | K 88% | 1.88 | 1.97 | 6.22 | 3.35 |
| 19 | 3.21 | Ti 30% | −0.75 | 0.48 | −0.95 | −0.40 |
| 20 | 3.37 | Ti 33% | −1.57 | 0.58 | −0.12 | −0.37 |
| 21 | 3.39 | Al 28% | 2.18 | 1.20 | 2.70 | 2.03 |
| 22 | 3.46 | Ti 35% | −1.01 | 0.78 | −0.05 | −0.09 |
| 23 | 3.95 | K 93% | 0.13 | 0.28 | 1.52 | 0.64 |
| 24 | 4.82 | Ti 92% | 1.60 | 3.63 | 1.37 | 2.20 |
| 25 | 4.83 | N 54% | 6.81 | 1.85 | 1.50 | 3.39 |
| 26 | 4.98 | K 67% | 0.14 | 0.22 | 1.28 | 0.55 |
| 27 | 5.04 | S 66% | 0.18 | 3.36 | 2.79 | 2.11 |
| 28 | 5.10 | S 64% | 0.49 | 3.12 | 2.70 | 2.10 |
| 29 | 5.14 | Ti 82% | 4.08 | 4.88 | 0.98 | 3.31 |
| 30 | 5.24 | Al 58% | −0.65 | −1.15 | 0.30 | −0.50 |
| 31 | 5.64 | K 61% | 1.65 | 1.30 | 4.20 | 2.38 |
| 32 | 5.71 | N 47% | 1.74 | 0.56 | 0.80 | 1.03 |
| 33 | 5.79 | K 66% | 1.37 | 1.32 | 6.11 | 2.94 |
| 34 | 6.66 | Al 65% | −0.47 | −1.08 | 0.25 | −0.43 |
| 35 | 6.76 | K 54% | 1.45 | 3.33 | 1.06 | 1.95 |
| 36 | 6.88 | Al 45% | −1.68 | 0.87 | −0.10 | −0.30 |
| 37 | 6.89 | Al 65% | −1.22 | −0.03 | 0.21 | −0.35 |
| 38 | 7.09 | S 38% | 1.32 | 2.86 | 0.91 | 1.70 |
| 39 | 7.12 | Ti 27% | 1.34 | 1.84 | 1.63 | 1.60 |
| 40 | 7.42 | Ti 72% | 0.97 | 0.54 | 1.40 | 0.97 |
| 41 | 7.45 | Al 63% | −0.94 | 1.50 | −0.07 | 0.17 |
| 42 | 7.54 | S 41% | 0.83 | 1.24 | 2.22 | 1.43 |
| 43 | 7.69 | N 57% | −0.89 | 2.61 | 0.34 | 0.69 |
| 44 | 7.89 | N 55% | −1.02 | 2.32 | 0.75 | 0.68 |
| 45 | 8.20 | Al 66% | −0.85 | 1.27 | 0.03 | 0.15 |
| 46 | 8.34 | Al 61% | 0.37 | 0.02 | 0.03 | 0.14 |
| 47 | 8.71 | Al 47% | 0.45 | 1.97 | 0.29 | 0.90 |
| 48 | 9.36 | Al 73% | −0.76 | 0.91 | 0.11 | 0.09 |
| 49 | 9.53 | N 52% | 0.15 | −0.31 | 1.28 | 0.37 |
| 50 | 9.58 | Ti 45% | 0.76 | 1.18 | 0.73 | 0.89 |
| 51 | 9.89 | Ti 39% | 0.68 | 1.72 | 0.64 | 1.01 |
| 52 | 10.36 | Al 80% | −0.64 | 0.72 | 0.13 | 0.07 |
| 53 | 10.74 | Al 41% | 0.47 | 0.95 | 0.39 | 0.60 |
| 54 | 11.11 | S 59% | 0.62 | 0.33 | 2.81 | 1.25 |
| 55 | 11.94 | Al 57% | 0.33 | 0.33 | 0.40 | 0.35 |
| 56 | 12.09 | N 57% | 1.17 | 1.58 | 0.78 | 1.18 |
| 57 | 12.18 | N 94% | −0.20 | 0.68 | 0.79 | 0.42 |
| 58 | 12.27 | N 88% | 0.05 | 1.09 | 0.44 | 0.53 |
| 59 | 12.50 | N 65% | 0.51 | 1.22 | 0.58 | 0.77 |
| 60 | 12.87 | N 78% | 1.58 | 2.20 | 0.24 | 1.34 |
| 61 | 13.40 | Ti 57% | 1.45 | 1.47 | 0.36 | 1.10 |
| 62 | 13.41 | Al 50% | 0.71 | 0.30 | 0.23 | 0.41 |
| 63 | 13.56 | N 99% | 0.84 | 1.94 | 0.41 | 1.06 |
| 64 | 13.62 | N 97% | 1.27 | 1.65 | 0.36 | 1.09 |
| 65 | 14.21 | Ti 39% | 1.05 | 0.90 | 1.61 | 1.19 |
| 66 | 14.33 | N 96% | 1.83 | 0.78 | 0.69 | 1.10 |
| 67 | 14.53 | N 93% | 1.51 | 1.39 | 0.68 | 1.19 |
| 68 | 15.36 | Al 62% | 0.94 | 0.71 | 0.54 | 0.73 |
| 69 | 15.80 | Al 61% | 0.67 | 0.70 | 1.24 | 0.87 |
| 70 | 15.86 | Al 68% | 0.94 | 0.64 | 0.53 | 0.70 |
| 71 | 16.05 | N 61% | 1.43 | 1.35 | 0.57 | 1.12 |
| 72 | 16.55 | Al 65% | 1.14 | 0.90 | 0.36 | 0.80 |
| 73 | 16.73 | Al 82% | 0.93 | 0.77 | 0.34 | 0.68 |
| 74 | 17.10 | Al 54% | 1.18 | 1.40 | 0.32 | 0.97 |
| 75 | 17.38 | N 71% | 0.08 | 1.33 | 0.30 | 0.57 |
| 76 | 17.60 | N 77% | 1.53 | 1.83 | 1.20 | 1.52 |
| 77 | 17.78 | Al 55% | 1.02 | 0.64 | 0.50 | 0.72 |
| 78 | 17.96 | N 75% | 0.79 | 1.27 | 0.26 | 0.77 |
| 79 | 18.16 | N 82% | 0.69 | 1.55 | 0.43 | 0.89 |
| 80 | 19.08 | N 72% | 1.41 | 1.71 | 0.34 | 1.15 |
| 81 | 19.26 | N 76% | 1.01 | 0.89 | 0.56 | 0.82 |
| 82 | 19.58 | N 70% | 1.46 | 1.34 | 0.39 | 1.06 |
| 83 | 19.63 | N 70% | 1.61 | 1.67 | 0.46 | 1.25 |
| 84 | 19.70 | N 70% | 2.49 | 1.85 | 0.64 | 1.66 |
| 85 | 19.79 | N 72% | 1.63 | 1.96 | 0.36 | 1.32 |
| 86 | 19.81 | N 70% | 1.36 | 1.23 | 0.44 | 1.01 |
| 87 | 19.83 | N 69% | 1.63 | 1.64 | 0.41 | 1.23 |
| 88 | 19.89 | N 68% | 1.39 | 1.29 | 0.37 | 1.02 |
| 89 | 19.94 | N 73% | 1.61 | 1.84 | 0.39 | 1.28 |
| 90 | 20.09 | N 96% | 0.95 | 1.14 | 0.44 | 0.84 |
| 91 | 20.14 | N 78% | 1.49 | 1.87 | 0.43 | 1.26 |
| 92 | 20.24 | N 92% | 0.02 | 1.49 | 0.35 | 0.62 |
| 93 | 20.31 | N 77% | 1.37 | 1.66 | 0.50 | 1.18 |
| 94 | 20.69 | N 74% | 1.06 | 0.66 | 0.40 | 0.71 |
| 95 | 20.71 | N 71% | 1.28 | 1.29 | 0.41 | 0.99 |
| 96 | 20.88 | N 75% | 0.98 | 0.48 | 0.64 | 0.70 |
| 97 | 21.00 | N 77% | 1.68 | 1.35 | 0.67 | 1.23 |
| 98 | 21.06 | N 82% | 1.00 | 0.66 | 0.67 | 0.78 |
| 99 | 21.73 | N 89% | 0.53 | 0.47 | 0.77 | 0.59 |
| 100 | 22.03 | N 92% | 1.12 | 1.15 | 0.28 | 0.85 |
| 101 | 22.32 | N 93% | 1.03 | 1.07 | 0.35 | 0.81 |
| 102 | 22.65 | N 94% | 0.99 | 1.11 | 0.34 | 0.82 |
| 103 | 23.17 | N 87% | 0.59 | 0.66 | 0.52 | 0.59 |
| 104 | 23.70 | N 86% | 0.78 | 0.79 | 0.53 | 0.70 |
| 105 | 23.90 | N 91% | 0.84 | 0.93 | 0.17 | 0.65 |
| 106 | 24.90 | N 86% | 0.98 | 1.11 | 0.43 | 0.84 |
| 107 | 25.77 | N 73% | 0.54 | 0.66 | 0.27 | 0.49 |
| 108 | 26.47 | N 70% | 0.68 | 0.61 | 0.60 | 0.63 |

Over the whole mesh, with the branches numbered by frequency at each wave vector:

| Branch | Range (THz) | Mean γ | Its standard deviation | Heat capacity at 300 K (k) | Mostly |
| --- | --- | --- | --- | --- | --- |
| 1 | 3.42i to 2.13 | 16.09 | 130.92 | 0.631 | K 72% |
| 2 | 0.61 to 2.20 | 1.44 | 2.61 | 0.993 | K 81% |
| 3 | 0.83 to 3.07 | 1.90 | 4.18 | 0.989 | K 56% |
| 4 | 0.98 to 3.30 | 1.99 | 2.58 | 0.984 | K 48% |
| 5 | 1.13 to 3.62 | 2.08 | 2.37 | 0.981 | K 49% |
| 6 | 1.47 to 4.44 | 2.16 | 2.60 | 0.977 | K 48% |
| 7 | 1.55 to 4.56 | 1.89 | 3.39 | 0.975 | K 45% |
| 8 | 1.69 to 4.60 | 2.00 | 1.93 | 0.971 | K 48% |
| 9 | 1.80 to 4.70 | 2.08 | 1.22 | 0.968 | K 50% |
| 10 | 1.87 to 4.77 | 2.32 | 1.72 | 0.966 | K 57% |
| 11 | 1.95 to 5.04 | 2.29 | 2.70 | 0.963 | K 59% |
| 12 | 2.07 to 5.13 | 2.08 | 1.28 | 0.961 | K 52% |
| 13 | 2.47 to 5.17 | 2.26 | 0.83 | 0.959 | K 51% |
| 14 | 2.76 to 5.36 | 1.88 | 0.70 | 0.957 | K 49% |
| 15 | 2.85 to 5.46 | 1.97 | 1.55 | 0.955 | K 53% |
| 16 | 3.06 to 5.50 | 2.09 | 1.02 | 0.952 | Ti 43% |
| 17 | 3.15 to 5.96 | 1.71 | 0.58 | 0.948 | K 44% |
| 18 | 3.18 to 6.21 | 1.74 | 0.80 | 0.945 | Ti 37% |
| 19 | 3.32 to 6.27 | 1.49 | 0.77 | 0.942 | Ti 36% |
| 20 | 3.42 to 6.55 | 1.46 | 1.01 | 0.938 | Ti 34% |
| 21 | 3.47 to 6.87 | 1.10 | 0.64 | 0.935 | Ti 33% |
| 22 | 3.66 to 6.99 | 1.31 | 0.68 | 0.931 | Ti 29% |
| 23 | 3.93 to 7.23 | 1.16 | 0.65 | 0.927 | Ti 31% |
| 24 | 4.72 to 7.28 | 1.14 | 0.70 | 0.923 | Ti 36% |
| 25 | 4.90 to 7.50 | 1.13 | 0.80 | 0.919 | Ti 34% |
| 26 | 4.98 to 7.61 | 1.22 | 0.62 | 0.915 | Ti 38% |
| 27 | 5.01 to 7.91 | 1.34 | 0.90 | 0.911 | Ti 40% |
| 28 | 5.10 to 8.26 | 1.22 | 0.65 | 0.906 | Ti 40% |
| 29 | 5.14 to 8.28 | 1.00 | 0.56 | 0.903 | Ti 32% |
| 30 | 5.32 to 8.49 | 0.94 | 0.54 | 0.899 | Al 30% |
| 31 | 5.43 to 8.54 | 0.96 | 0.56 | 0.894 | Al 28% |
| 32 | 5.79 to 8.78 | 0.92 | 0.61 | 0.890 | Al 30% |
| 33 | 5.95 to 8.86 | 0.94 | 0.52 | 0.886 | Al 27% |
| 34 | 6.57 to 9.06 | 0.94 | 0.48 | 0.882 | Al 28% |
| 35 | 6.60 to 9.21 | 0.70 | 0.51 | 0.877 | Al 32% |
| 36 | 6.91 to 9.28 | 0.70 | 0.51 | 0.872 | Al 26% |
| 37 | 6.96 to 9.35 | 0.65 | 0.38 | 0.868 | Al 36% |
| 38 | 7.04 to 9.47 | 0.61 | 0.46 | 0.863 | Al 37% |
| 39 | 7.12 to 9.59 | 0.50 | 0.40 | 0.858 | Al 40% |
| 40 | 7.39 to 9.83 | 0.63 | 0.39 | 0.852 | Al 34% |
| 41 | 7.43 to 10.05 | 0.65 | 0.32 | 0.847 | Al 41% |
| 42 | 7.54 to 10.14 | 0.70 | 0.28 | 0.842 | Al 36% |
| 43 | 7.63 to 10.32 | 0.62 | 0.29 | 0.836 | Al 42% |
| 44 | 7.90 to 10.67 | 0.56 | 0.27 | 0.829 | Al 46% |
| 45 | 8.03 to 11.04 | 0.53 | 0.32 | 0.822 | Al 46% |
| 46 | 8.26 to 11.20 | 0.57 | 0.32 | 0.814 | Al 44% |
| 47 | 8.66 to 11.21 | 0.65 | 0.22 | 0.806 | Al 43% |
| 48 | 9.19 to 11.36 | 0.62 | 0.20 | 0.799 | Al 43% |
| 49 | 9.48 to 11.75 | 0.67 | 0.19 | 0.792 | Al 38% |
| 50 | 9.57 to 11.99 | 0.77 | 0.22 | 0.785 | N 37% |
| 51 | 9.82 to 12.12 | 0.75 | 0.33 | 0.775 | Al 40% |
| 52 | 10.14 to 12.21 | 0.71 | 0.31 | 0.765 | Al 44% |
| 53 | 10.46 to 12.35 | 0.87 | 0.25 | 0.759 | Al 37% |
| 54 | 10.75 to 12.51 | 0.93 | 0.27 | 0.752 | Al 39% |
| 55 | 10.96 to 12.97 | 0.96 | 0.26 | 0.743 | N 51% |
| 56 | 11.06 to 13.04 | 0.93 | 0.25 | 0.736 | N 48% |
| 57 | 11.34 to 13.28 | 0.88 | 0.17 | 0.728 | N 56% |
| 58 | 11.71 to 13.37 | 0.91 | 0.19 | 0.719 | N 58% |
| 59 | 11.80 to 13.51 | 0.92 | 0.21 | 0.712 | N 54% |
| 60 | 12.30 to 13.64 | 1.03 | 0.21 | 0.704 | N 62% |
| 61 | 12.56 to 14.12 | 1.02 | 0.24 | 0.695 | N 48% |
| 62 | 12.72 to 14.36 | 0.99 | 0.20 | 0.686 | N 65% |
| 63 | 12.95 to 14.57 | 1.07 | 0.25 | 0.679 | N 53% |
| 64 | 13.27 to 14.95 | 0.99 | 0.22 | 0.670 | N 55% |
| 65 | 13.69 to 15.63 | 0.92 | 0.17 | 0.661 | N 58% |
| 66 | 13.95 to 15.77 | 0.90 | 0.12 | 0.654 | N 67% |
| 67 | 14.06 to 15.83 | 0.88 | 0.15 | 0.646 | N 57% |
| 68 | 14.17 to 15.94 | 0.87 | 0.12 | 0.637 | N 58% |
| 69 | 14.42 to 16.28 | 0.83 | 0.10 | 0.629 | N 47% |
| 70 | 14.49 to 16.35 | 0.78 | 0.18 | 0.618 | Al 48% |
| 71 | 14.66 to 16.54 | 0.89 | 0.12 | 0.610 | N 50% |
| 72 | 14.73 to 16.60 | 0.82 | 0.12 | 0.604 | Al 55% |
| 73 | 15.49 to 16.70 | 0.82 | 0.11 | 0.591 | Al 60% |
| 74 | 16.02 to 17.07 | 0.89 | 0.12 | 0.581 | Al 45% |
| 75 | 16.25 to 17.32 | 0.86 | 0.13 | 0.572 | N 57% |
| 76 | 16.43 to 17.67 | 0.82 | 0.11 | 0.561 | N 62% |
| 77 | 17.53 to 18.29 | 0.77 | 0.33 | 0.526 | N 85% |
| 78 | 17.72 to 18.36 | 0.75 | 0.24 | 0.516 | N 89% |
| 79 | 17.91 to 18.82 | 0.98 | 0.26 | 0.507 | N 81% |
| 80 | 18.63 to 19.43 | 1.09 | 0.22 | 0.486 | N 77% |
| 81 | 19.13 to 19.78 | 1.02 | 0.14 | 0.474 | N 76% |
| 82 | 19.47 to 19.93 | 1.06 | 0.14 | 0.465 | N 76% |
| 83 | 19.65 to 20.08 | 1.08 | 0.14 | 0.461 | N 76% |
| 84 | 19.75 to 20.10 | 1.14 | 0.17 | 0.458 | N 76% |
| 85 | 19.79 to 20.13 | 1.17 | 0.18 | 0.456 | N 76% |
| 86 | 19.81 to 20.19 | 1.08 | 0.18 | 0.453 | N 78% |
| 87 | 19.85 to 20.48 | 1.18 | 0.24 | 0.450 | N 78% |
| 88 | 19.88 to 20.63 | 1.17 | 0.23 | 0.448 | N 79% |
| 89 | 19.97 to 20.73 | 1.06 | 0.15 | 0.444 | N 78% |
| 90 | 20.10 to 20.75 | 0.99 | 0.14 | 0.440 | N 80% |
| 91 | 20.14 to 20.84 | 0.89 | 0.16 | 0.437 | N 82% |
| 92 | 20.22 to 20.92 | 0.89 | 0.13 | 0.434 | N 81% |
| 93 | 20.37 to 21.06 | 0.87 | 0.11 | 0.429 | N 80% |
| 94 | 20.67 to 21.11 | 0.87 | 0.08 | 0.424 | N 81% |
| 95 | 20.75 to 21.31 | 0.80 | 0.10 | 0.417 | N 82% |
| 96 | 20.83 to 21.36 | 0.74 | 0.11 | 0.414 | N 83% |
| 97 | 21.04 to 21.62 | 0.91 | 0.16 | 0.409 | N 85% |
| 98 | 21.19 to 21.79 | 0.93 | 0.15 | 0.403 | N 87% |
| 99 | 21.47 to 22.57 | 0.81 | 0.18 | 0.396 | N 89% |
| 100 | 21.65 to 23.12 | 0.81 | 0.18 | 0.383 | N 90% |
| 101 | 21.79 to 23.76 | 0.96 | 0.19 | 0.374 | N 87% |
| 102 | 22.07 to 23.95 | 0.83 | 0.17 | 0.367 | N 87% |
| 103 | 22.19 to 24.44 | 0.73 | 0.09 | 0.355 | N 86% |
| 104 | 22.42 to 25.06 | 0.72 | 0.05 | 0.343 | N 84% |
| 105 | 22.65 to 25.24 | 0.86 | 0.10 | 0.332 | N 85% |
| 106 | 22.80 to 25.45 | 0.77 | 0.12 | 0.323 | N 81% |
| 107 | 23.40 to 26.28 | 0.75 | 0.11 | 0.300 | N 76% |
| 108 | 24.82 to 27.19 | 0.62 | 0.03 | 0.277 | N 79% |

### Expansion to first order

Warming at a fixed cell builds up a thermal pressure, positive in compression, whose slope with temperature is Σ c·γᵢ/V over the modes, where c is a mode's heat capacity. Letting the cell yield turns that into α = S·Σ c·γ/V. At 300 K, Cv = 2.1090 k per atom and V = 13.746 Å³ per atom, so Cv/V = 2.1184 MPa/K.

| Direction | γ, weighted by heat capacity | Thermal pressure's slope (MPa/K) | α (10⁻⁶/K) |
| --- | --- | --- | --- |
| xx | 1.577 | 3.341 | 8.93 |
| yy | 1.466 | 3.105 | 7.18 |
| zz | 0.994 | 2.106 | 10.36 |
| yz | 0.106 | 0.224 | 12.68 |
| xz | 0.000 | 0.000 | 0.00 |
| xy | 0.000 | 0.000 | 0.00 |

The first three add up to a volume coefficient of 26.5×10⁻⁶/K, and the shears are engineering strains. The tensor's principal values are 2.2, 8.9, 15.3×10⁻⁶/K. Zero-point motion alone swells the static cell by 0.77% in volume. The heat capacity at constant pressure adds T·V·α·C·α, which is 0.0229 k per atom at 300 K.

| T (K) | γ = αBV/Cv | α along a (10⁻⁶/K) | along b | along c | α volume | Volume over the static one (%) | Cp (J/(K mol of atoms)) |
| --- | --- | --- | --- | --- | --- | --- | --- |
| 30 | 5.900 | 4.16 | −0.22 | 1.65 | 5.09 | 0.778 | 0.710 |
| 40 | 3.984 | 4.33 | 0.32 | 2.36 | 6.48 | 0.784 | 1.337 |
| 50 | 3.142 | 4.53 | 0.88 | 3.10 | 7.97 | 0.791 | 2.086 |
| 75 | 2.268 | 5.10 | 2.09 | 4.82 | 11.47 | 0.815 | 4.163 |
| 100 | 1.892 | 5.65 | 3.02 | 6.19 | 14.34 | 0.848 | 6.240 |
| 125 | 1.678 | 6.17 | 3.79 | 7.26 | 16.71 | 0.887 | 8.204 |
| 150 | 1.540 | 6.67 | 4.47 | 8.10 | 18.74 | 0.931 | 10.031 |
| 200 | 1.378 | 7.59 | 5.60 | 9.36 | 22.05 | 1.033 | 13.223 |
| 250 | 1.290 | 8.34 | 6.49 | 10.23 | 24.58 | 1.150 | 15.767 |
| 300 | 1.239 | 8.93 | 7.17 | 10.85 | 26.47 | 1.278 | 17.726 |
| 350 | 1.206 | 9.37 | 7.68 | 11.30 | 27.88 | 1.414 | 19.220 |
| 400 | 1.184 | 9.72 | 8.07 | 11.63 | 28.94 | 1.556 | 20.365 |
| 450 | 1.168 | 9.98 | 8.37 | 11.87 | 29.75 | 1.703 | 21.254 |
| 500 | 1.157 | 10.18 | 8.60 | 12.06 | 30.37 | 1.853 | 21.954 |
| 600 | 1.142 | 10.47 | 8.92 | 12.32 | 31.24 | 2.162 | 22.975 |
| 700 | 1.133 | 10.66 | 9.13 | 12.49 | 31.81 | 2.477 | 23.675 |
| 800 | 1.127 | 10.78 | 9.27 | 12.61 | 32.19 | 2.797 | 24.185 |
| 900 | 1.123 | 10.88 | 9.37 | 12.69 | 32.46 | 3.121 | 24.577 |
| 1000 | 1.120 | 10.94 | 9.44 | 12.74 | 32.66 | 3.446 | 24.892 |

Under 30 K the mesh is too coarse for the few modes that count.

### The quasi-harmonic approximation over volume

At each of these volumes the cell's shape and the atoms were relaxed in the static potential, and the phonons were calculated again. Energies are in meV per atom, the static one being measured from the static minimum.

| Change (%) | Volume (Å³/atom) | Static energy | Static pressure (GPa) | Lowest mode (THz) | Mean (THz) | Phonons' free energy at 0 K | 300 K | 600 K | 900 K | In the fit |
| --- | --- | --- | --- | --- | --- | --- | --- | --- | --- | --- |
| −3.5 | 13.264 | 5.61 | 3.866 | 2.90i | 12.932 | 80.24 | 58.88 | −13.83 | −122.04 | no |
| −2.0 | 13.471 | 1.78 | 2.114 | 3.17i | 12.763 | 79.20 | 57.43 | −16.12 | −125.25 | yes |
| −1.0 | 13.608 | 0.43 | 1.024 | 3.29i | 12.653 | 78.52 | 56.43 | −17.77 | −127.61 | yes |
| 0.0 | 13.746 | 0.00 | 0.000 | 3.41i | 12.546 | 77.86 | 55.49 | −19.24 | −129.68 | yes |
| 1.0 | 13.883 | 0.42 | −0.959 | 3.50i | 12.442 | 77.22 | 54.50 | −20.89 | −132.05 | yes |
| 2.0 | 14.020 | 1.62 | −1.822 | 3.59i | 12.354 | 76.68 | 53.79 | −22.02 | −133.65 | yes |
| 3.5 | 14.227 | 4.72 | −2.982 | 3.68i | 12.235 | 75.94 | 52.75 | −23.70 | −136.04 | yes |
| 5.0 | 14.433 | 9.23 | −4.001 | 3.75i | 12.123 | 75.25 | 51.67 | −25.51 | −138.64 | yes |
| 7.0 | 14.708 | 17.10 | −5.125 | 3.76i | 11.988 | 74.41 | 50.32 | −27.77 | −141.89 | yes |
| 9.5 | 15.051 | 25.54 | −1.994 | 4.16i | 12.286 | 76.29 | 52.66 | −23.92 | −136.22 | no |

Modes that are imaginary or under 0.1 THz are left out of the sums, and take their entropy with them. So the fit uses the longest run of volumes round the static one in which a real lowest mode keeps a third of its frequency, the share that is left out changes by under 0.05%, the cell relaxed, and the results lie on smooth curves.

The static energy is fitted by a third-order Birch–Murnaghan curve, which gives the calculated pressures within 0.04 GPa, and the phonons' free energy by a parabola, which misses it at 300 K by at most 0.129 meV per atom. Their sum F is least at the equilibrium volume. There B = V·∂²F/∂V², α = (∂s/∂V)/B with s the entropy, and Cp = Cv + T·V·B·α².

| T (K) | Volume (Å³/atom) | B (GPa) | α volume (10⁻⁶/K) | The same to first order | Cp (J/(K mol of atoms)) |
| --- | --- | --- | --- | --- | --- |
| 0 | 13.8442 | 97.9 | 0.0 | 0.0 | 0.000 |
| 50 | 13.8448 | 97.9 | 2.7 | 8.0 | 2.114 |
| 75 | 13.8461 | 97.8 | 5.5 | 11.5 | 4.202 |
| 100 | 13.8485 | 97.7 | 7.9 | 14.3 | 6.280 |
| 125 | 13.8516 | 97.5 | 9.9 | 16.7 | 8.242 |
| 150 | 13.8553 | 97.4 | 11.7 | 18.7 | 10.066 |
| 200 | 13.8646 | 97.2 | 14.7 | 22.1 | 13.245 |
| 250 | 13.8754 | 96.9 | 16.9 | 24.6 | 15.767 |
| 300 | 13.8878 | 96.6 | 18.6 | 26.5 | 17.697 |
| 350 | 13.9011 | 96.3 | 19.8 | 27.9 | 19.159 |
| 400 | 13.9153 | 96.0 | 20.8 | 28.9 | 20.269 |
| 450 | 13.9299 | 95.8 | 21.4 | 29.7 | 21.123 |
| 500 | 13.9450 | 95.5 | 21.9 | 30.4 | 21.789 |
| 600 | 13.9763 | 94.9 | 22.6 | 31.2 | 22.740 |
| 700 | 14.0081 | 94.3 | 22.9 | 31.8 | 23.371 |
| 800 | 14.0403 | 93.8 | 23.1 | 32.2 | 23.812 |
| 900 | 14.0731 | 93.3 | 23.2 | 32.5 | 24.135 |
| 1000 | 14.1055 | 92.8 | 23.2 | 32.7 | 24.380 |

### Error bars

A repeat of ordering F3-4 in a supercell of 1512 atoms had 0.31% of its interpolated modes imaginary beyond 0.3i THz, so it gives no value, and the results are sensitive to those settings.

The fit over volume was repeated without an outer volume.

| Fit | B (GPa) | α volume (10⁻⁶/K) |
| --- | --- | --- |
| All volumes | 96.62 | 18.61 |
| Without the smallest | 96.33 | 18.05 |
| Without the largest | 98.66 | 18.20 |

The potential was tested against r²SCAN+rVV10 in a cell of 36 atoms of ordering F3-4, at rest and with every atom moved at random by about 0.06 Å along each axis, one way and then the opposite way. The part of the forces that changes sign is harmonic, and the part that keeps its sign is anharmonic.

| Part | DFT's rms force (eV/Å) | The potential's over DFT's, by least squares | Rms miss |
| --- | --- | --- | --- |
| Harmonic | 1.2379 | 1.00 | 3% |
| Anharmonic | 0.3090 | 0.97 | 8% |

Scaling each set of constants to match DFT gives a further row. The expansion goes as the cubic constants over the square of the harmonic ones, γ as their plain ratio, B as the harmonic ones, and the entropy as −1.5R times their logarithm.

| Value | Source | Arithmetic | Change |
| --- | --- | --- | --- |
| Volume expansion, first order (10⁻⁶/K) | the two theories | 18.61 − 26.47 | −7.86 |
| Volume expansion, first order (10⁻⁶/K) | the overall force ratio to DFT | 26.47 × (1.00²/0.97 − 1) | 0.82 |
| Volume expansion, quasi-harmonic over volume (10⁻⁶/K) | the two theories | 26.47 − 18.61 | 7.86 |
| Volume expansion, quasi-harmonic over volume (10⁻⁶/K) | the fit's range | 18.05 − 18.61 | −0.56 |
| Volume expansion, quasi-harmonic over volume (10⁻⁶/K) | the overall force ratio to DFT | 18.61 × (1.00²/0.97 − 1) | 0.58 |
| Grüneisen parameter, αBV/Cv | the two theories | −7.86 × 0.0468, which is BV/Cv in 10⁶ K | −0.37 |
| Grüneisen parameter, αBV/Cv | the overall force ratio to DFT | 1.24 × (1.00/0.97 − 1) | 0.04 |
| Cp (J/(K mol of atoms)) | the expansion's bar | 2 × 7.90/26.47 × 0.19, which is Cp − Cv | 0.11 |
| Vibrational entropy (J/(K mol of atoms)) | the overall force ratio to DFT | 1.5R × ln 1.00 | 0.00 |
| Static bulk modulus (GPa) | the overall force ratio to DFT | 99.13 × (1/1.00 − 1) | 0.00 |
| Bulk modulus, quasi-harmonic over volume (GPa) | the fit's range | 98.66 − 96.62 | 2.04 |
| Bulk modulus, quasi-harmonic over volume (GPa) | the overall force ratio to DFT | 96.62 × (1/1.00 − 1) | 0.00 |

A value's bar is the root of the sum of the squares of its changes, and at least one in the last place that is printed.

## The polymorph's values

| At 300 K | Value | Error bar | The bar covers | Spread among orderings |
| --- | --- | --- | --- | --- |
| Volume expansion, first order (10⁻⁶/K) | 28.3 | ±4.3 | supercell, mesh and strain (for some orderings); the overall force ratio to DFT; the two theories (for some orderings) | 1.0 |
| Grüneisen parameter, αBV/Cv | 1.33 | ±0.20 | supercell, mesh and strain (for some orderings); the overall force ratio to DFT; the two theories (for some orderings) | 0.05 |
| Cp (J/(K mol of atoms)) | 17.78 | ±0.08 | supercell, mesh and strain (for some orderings); the expansion's bar | 0.03 |
| Vibrational entropy (J/(K mol of atoms)) | 16.54 | ±0.01 | supercell, mesh and strain (for some orderings); the overall force ratio to DFT | 0.04 |
| Static bulk modulus (GPa) | 99.9 | ±0.1 | supercell, mesh and strain (for some orderings); the overall force ratio to DFT | 0.4 |
| Cp (J/(g K)) | 0.676 | ±0.003 | supercell, mesh and strain (for some orderings); the expansion's bar | 0.001 |
| Debye temperature of the hot limit, from the mean square frequency (K) | 883 | not calculated | nothing | 0 |

The linear expansion of ordering F3-1 at 300 K, to first order and in 10⁻⁶/K, is:

| Run | Along a | Along b | Along c | Least principal value | Middle | Greatest |
| --- | --- | --- | --- | --- | --- | --- |
| Main | 7.6 | 8.7 | 12.6 | 7.6 | 7.9 | 13.4 |
| Repeated with other settings | 5.1 | 8.8 | 11.8 | 5.1 | 8.7 | 11.9 |

As a test, six supercells were drawn from the harmonic phonons' own distribution of displacements, with zero-point motion. This is the rms force that the harmonic constants miss in them, as a share of the whole, at the first of 100, 300 and 600 K where it passes 40%. The test's supercell is smaller than the phonons', and has harmonic constants of its own. A large share need not shift an element's mean frequency much.

| T (K) | All atoms of ordering F3-1 | N | Al | S | K | Ti |
| --- | --- | --- | --- | --- | --- | --- |
| 600 | 39% | 37% | 23% | 30% | 37% | 54% |

| T (K) | All atoms of ordering F3-4 | N | Al | S | K | Ti |
| --- | --- | --- | --- | --- | --- | --- |
| 600 | 39% | 38% | 25% | 30% | 36% | 51% |

Each error bar is the weighted mean of the orderings' own. No bar covers anharmonicity beyond the quasi-harmonic level or the functional's error. The test against DFT enters only as overall ratios of the forces in a fixed cell, and strains nothing, so the potential's error can be far over these bars, most of all in the bulk modulus. A repeat of ordering F3-4 in a supercell of 1512 atoms had 0.31% of its interpolated modes imaginary beyond 0.3i THz, so it gives no value, and the results are sensitive to those settings. For ordering F3-1 the route over volume gave too little to compare with, so the expansion's bar lacks the two theories' difference, which may be its largest part. Even at 100 K the two routes give 14.3 and 7.9 × 10⁻⁶/K for ordering F3-4, so their difference may be partly numerical. With the force constants interpolated between the supercell's own wave vectors, ordering F3-1 has imaginary modes down to 2.50i THz, which are left out of any sum that meets them. At q = (−2/13, −5/13, 3/13) in the conventional cell's reciprocal axes, interpolation gives 2.50i THz, and a supercell that holds that wave vector gives 2.27i THz. So the structure may distort when cold, and values that hang on the lowest modes are unsure. With the force constants interpolated between the supercell's own wave vectors, ordering F3-4 has imaginary modes down to 3.53i THz, which are left out of any sum that meets them. At q = (1/6, −3/8, −1/4) in the conventional cell's reciprocal axes, interpolation gives 3.53i THz, and a supercell that holds that wave vector gives 3.33i THz. So the structure may distort when cold, and values that hang on the lowest modes are unsure. For Ti in ordering F3-1 54% of the rms force isn't harmonic at 600 K, so that element's motion is rough from there. For Ti in ordering F3-4 51% of the rms force isn't harmonic at 600 K, so that element's motion is rough from there. No separate long-range electric term is added to the phonons, so the splitting of longitudinal from transverse optical modes is missing at Γ and rough near it. Values above room temperature assume that the phase survives. The electrons' heat capacity is left out. Over all directions, the two runs' linear expansions of ordering F3-1 differ by up to 2.9 × 10⁻⁶/K, or 50% of the range of the main run's principal values, so the anisotropy isn't resolved.
